# A search for the first reaction for F1-1: Cd5Bi6PbO18F6

Its self-consistent runs, the preliminary ones and those for corrections included. Energies and band edges depend on the cutoff and k-points, and different programs and functionals share no zero
| Program | Functional | Cutoff (eV) | Cell | Å³/atom | k-points | Energy (eV) | Pressure (GPa) | Largest force (eV/Å) |
| --- | --- | --- | --- | --- | --- | --- | --- | --- |
| VASP | r2scan+rvv10 (spin) | 500 | O8 | 12.975 | 12 | −45.84282 |  | 0.6843 |
| VASP | r2scan+rvv10 (spin) | 600 | O8 | 16.455 | 12 | −46.56322 | 0.073 | 0.0369 |
| VASP | r2scan+rvv10 (spin) | 600 | O8 | 16.382 | 9 | −46.56355 | 0.006 | 0.0039 |
| VASP | r2scan+rvv10 | 500 | O8 | 16.382 | 9 | −40.87446 |  | 0.2180 |
| VASP | r2scan+rvv10 (spin) | 500 | O8 | 16.382 | 9 | −46.54379 |  | 0.1064 |
| VASP | r2scan+rvv10 (spin) | 500 | O8 | 16.382 | 9 | −46.54180 |  | 0.0977 |
| VASP | r2scan+rvv10 (spin) | 500 | O16 | 16.382 | 9 | −93.07049 |  | 0.0945 |
| VASP | r2scan+rvv10 (spin) | 500 | O16 | 16.382 | 10 | −93.08611 |  | 0.0902 |
| VASP | r2scan+rvv10 (spin) | 600 | O8 | 16.382 | 26 | −46.56329 | −0.103 | 0.0045 |
| VASP | r2scan+rvv10 (spin) | 500 | O8 | 12.975 | 24 | −45.84319 |  | 0.6848 |
| VASP | r2scan+rvv10 (spin) | 500 | O8 | 12.975 | 24 | −46.15198 |  | 0.6853 |
| VASP | r2scan+rvv10 (spin) | 500 | O16 | 12.975 | 22 | −92.15458 |  | 0.7489 |
| VASP | r2scan+rvv10 (spin) | 500 | Cd1F2 | 12.960 | 10 | −32.92834 |  | 0.0000 |
| VASP | r2scan+rvv10 | 600 | Cd1F2 | 12.898 | 8 | −32.92196 | −0.013 | 0.0000 |
| VASP | r2scan+rvv10 | 600 | Cd1F2 | 12.898 | 29 | −32.92253 | −0.048 | 0.0000 |
| VASP | r2scan+rvv10 (spin) | 500 | Cd8Bi4O18 | 13.874 | 7 | −528.67373 |  | 0.1068 |
| VASP | r2scan+rvv10 | 600 | Cd8Bi4O18 | 13.716 | 7 | −528.70293 | 0.042 | 0.0163 |
| VASP | r2scan+rvv10 (spin) | 500 | Cd8Bi4O18 | 13.716 | 10 | −528.70824 |  | 0.0151 |
| VASP | r2scan+rvv10 | 500 | Cd8Bi4O18 | 13.716 | 10 | −528.70824 |  | 0.0203 |
| VASP | r2scan+rvv10 | 600 | Cd8Bi4O18 | 13.716 | 19 | −528.70609 | −0.034 | 0.0227 |
| VASP | r2scan+rvv10 (spin) | 500 | Bi2O2F2 | 14.461 | 12 | −144.91643 |  | 0.0458 |
| VASP | r2scan+rvv10 | 600 | Bi2O2F2 | 14.320 | 9 | −144.91091 | −0.011 | 0.0057 |
| VASP | r2scan+rvv10 | 600 | Bi2O2F2 | 14.320 | 32 | −144.91186 | −0.003 | 0.0089 |
| VASP | r2scan+rvv10 (spin) | 500 | Cd4Pb2O8 | 13.456 | 12 | −253.37086 |  | 0.0620 |
| VASP | r2scan+rvv10 | 600 | Cd4Pb2O8 | 13.269 | 12 | −253.37929 | −0.004 | 0.0050 |
| VASP | r2scan+rvv10 | 600 | Cd4Pb2O8 | 13.269 | 38 | −253.39250 | 0.039 | 0.0064 |
| VASP | r2scan+rvv10 | 600 | Cd4Pb2O8 | 13.269 | 32 | −253.39234 | 0.037 | 0.0064 |
| VASP | r2scan+rvv10 | 600 | O1H2 | 650.000 | 1 | −15.06425 | −0.002 | 0.0013 |
| VASP | r2scan+rvv10 | 600 | O1H2 | 650.000 | 1 | −15.06426 | −0.002 | 0.0012 |
| VASP | r2scan+rvv10 (spin) | 500 | H24O12 | 7.553 | 6 | −189.25167 |  | 0.1471 |
| VASP | r2scan+rvv10 | 600 | H24O12 | 7.623 | 6 | −189.36414 | 0.038 | 0.0126 |
| VASP | r2scan+rvv10 | 600 | H24O12 | 7.623 | 16 | −189.36394 | −0.233 | 0.0126 |
| VASP | r2scan+rvv10 (spin) | 500 | H24O12 | 7.799 | 6 | −189.14530 |  | 0.1302 |
| VASP | r2scan+rvv10 | 600 | H24O12 | 7.701 | 6 | −189.29033 | 0.054 | 0.0072 |
| VASP | r2scan+rvv10 | 600 | H24O12 | 7.701 | 18 | −189.29000 | −0.189 | 0.0077 |
| VASP | r2scan+rvv10 (spin) | 500 | H8O4 | 6.227 | 12 | −63.04217 |  | 0.1829 |
| VASP | r2scan+rvv10 | 600 | H8O4 | 6.065 | 12 | −63.09342 | 0.128 | 0.0228 |
| VASP | r2scan+rvv10 | 600 | H8O4 | 6.065 | 40 | −63.09315 | −0.150 | 0.0230 |
| VASP | r2scan+rvv10 (spin) | 500 | Bi4O8 | 14.273 | 13 | −291.53977 |  | 0.0585 |
| VASP | r2scan+rvv10 | 600 | Bi4O8 | 14.048 | 10 | −291.56081 | −0.161 | 0.0172 |
| VASP | r2scan+rvv10 | 600 | Bi4O8 | 14.048 | 37 | −291.56283 | −0.107 | 0.0153 |
| VASP | r2scan+rvv10 (spin) | 500 | Cd2Pb2O6 | 14.100 | 10 | −196.86255 |  | 0.1020 |
| VASP | r2scan+rvv10 | 600 | Cd2Pb2O6 | 13.859 | 10 | −196.89044 | −0.003 | 0.0139 |
| VASP | r2scan+rvv10 | 600 | Cd2Pb2O6 | 13.859 | 36 | −196.89667 | 0.038 | 0.0151 |
| VASP | r2scan+rvv10 | 600 | Cd2Pb2O6 | 13.859 | 30 | −196.89618 | 0.035 | 0.0151 |
| VASP | r2scan+rvv10 (spin) | 500 | Cd4F4H4O4 | 11.443 | 10 | −154.42904 |  | 0.1431 |
| VASP | r2scan+rvv10 | 600 | Cd4F4H4O4 | 11.302 | 10 | −154.44328 | −0.043 | 0.0066 |
| VASP | r2scan+rvv10 | 600 | Cd4F4H4O4 | 11.302 | 30 | −154.44349 | −0.039 | 0.0066 |
